# A shear to the peak of the stress for S2: LuTa3SeBr22

Its self-consistent runs, the preliminary ones and those for corrections included. Energies and band edges depend on the cutoff and k-points, and different programs and functionals share no zero. A gap that is reported also takes in k-points off these meshes
| Program | Functional | Cutoff (eV) | Cell | Å³/atom | k-points | Energy (eV) | Band edges on its mesh (eV) | Pressure (GPa) | Largest force (eV/Å) |
| --- | --- | --- | --- | --- | --- | --- | --- | --- | --- |
| Our DFT code | r2scan+rvv10 | 500 | Lu1Ta3Se1Br22 | 30.988 | 10 | −111482.68194 | 2.7395 4.7813 | −0.000 | 0.0013 |
| Our DFT code | r2scan+rvv10 | 500 | Lu1Ta3Se1Br22 | 30.988 | 26 | −111482.68222 | 2.7408 4.7813 | −0.001 | 0.0015 |
| Our DFT code | r2scan+rvv10 | 500 | Lu1Ta3Se1Br22 | 30.988 | 13 | −111482.67991 | 2.7414 4.7789 | −0.000 | 0.0011 |
| Our DFT code | r2scan+rvv10 | 500 | Lu1Ta3Se1Br22 | 31.297 | 13 | −111482.67325 | 2.6339 4.6465 | −0.122 | 0.0009 |
| Our DFT code | r2scan+rvv10 | 500 | Lu1Ta3Se1Br22 | 31.297 | 13 | −111482.67319 | 2.6357 4.6821 | −0.133 | 0.0008 |
| Our DFT code | r2scan+rvv10 | 500 | Lu1Ta3Se1Br22 | 31.297 | 13 | −111482.67371 | 2.6326 4.6780 | −0.108 | 0.0007 |
| Our DFT code | r2scan+rvv10 | 500 | Lu1Ta3Se1Br22 | 30.988 | 13 | −111482.67801 | 2.7433 4.7784 | 0.002 | 0.0017 |
| Our DFT code | r2scan+rvv10 | 500 | Lu1Ta3Se1Br22 | 30.988 | 13 | −111482.67828 | 2.7471 4.7776 | −0.002 | 0.0016 |
| Our DFT code | r2scan+rvv10 | 500 | Lu1Ta3Se1Br22 | 30.985 | 13 | −111482.67993 | 2.7427 4.7811 | 0.000 | 0.0020 |
| Our DFT code | r2scan+rvv10 | 500 | Lu1Ta3Se1Br22 | 30.976 | 13 | −111482.64976 | 2.7577 4.7934 | 0.033 | 0.0010 |
| Our DFT code | r2scan+rvv10 | 500 | Lu1Ta3Se1Br22 | 31.071 | 13 | −111482.65031 | 2.7230 4.7647 | −0.003 | 0.0010 |
| Our DFT code | r2scan+rvv10 | 500 | Lu1Ta3Se1Br22 | 31.065 | 13 | −111482.65033 | 2.7254 4.7661 | −0.000 | 0.0005 |
| Our DFT code | r2scan+rvv10 | 500 | Lu1Ta3Se1Br22 | 31.171 | 13 | −111482.58417 | 2.6912 4.7660 | 0.040 | 0.0007 |
| Our DFT code | r2scan+rvv10 | 500 | Lu1Ta3Se1Br22 | 31.282 | 13 | −111482.58497 | 2.6514 4.7323 | −0.004 | 0.0021 |
| Our DFT code | r2scan+rvv10 | 500 | Lu1Ta3Se1Br22 | 31.274 | 13 | −111482.58501 | 2.6539 4.7337 | 0.002 | 0.0011 |
| Our DFT code | r2scan+rvv10 | 500 | Lu1Ta3Se1Br22 | 31.483 | 13 | −111482.53039 | 2.5717 4.7181 | 0.001 | 0.0028 |
| Our DFT code | r2scan+rvv10 | 500 | Lu1Ta3Se1Br22 | 31.494 | 13 | −111482.53069 | 2.5679 4.7112 | −0.004 | 0.0014 |
| Our DFT code | r2scan+rvv10 | 500 | Lu1Ta3Se1Br22 | 31.485 | 13 | −111482.53067 | 2.5706 4.7154 | −0.000 | 0.0009 |
| Our DFT code | r2scan+rvv10 | 500 | Lu1Ta3Se1Br22 | 31.170 | 13 | −111482.61877 | 2.6912 4.7464 | −0.002 | 0.0012 |
| Our DFT code | r2scan+rvv10 | 500 | Lu1Ta3Se1Br22 | 31.379 | 13 | −111482.55427 | 2.6137 4.7246 | 0.005 | 0.0007 |
| Our DFT code | r2scan+rvv10 | 500 | Lu1Ta3Se1Br22 | 31.391 | 13 | −111482.55435 | 2.6094 4.7191 | 0.000 | 0.0007 |
| Our DFT code | r2scan+rvv10 | 500 | Lu1Ta3Se1Br22 | 31.117 | 13 | −111482.63518 | 2.7085 4.7558 | −0.002 | 0.0020 |
